# The insertion of one atom for F1-1: Ga2Ir3Pb3O12

Its self-consistent runs, the preliminary ones and those for corrections included. Energies and band edges depend on the cutoff and k-points, and different programs and functionals share no zero
| Program | Functional | Cutoff (eV) | Cell | Å³/atom | k-points | Energy (eV) | Pressure (GPa) | Largest force (eV/Å) |
| --- | --- | --- | --- | --- | --- | --- | --- | --- |
| VASP | r2scan+rvv10 | 600 | Pb3Ga2Ir3O12H1 | 13.844 | 19 | −443.48587 | −7.145 | 2.0394 |
| VASP | r2scan+rvv10 (spin) | 600 | Pb3Ga2Ir3O12H1 | 13.844 | 19 | −443.63133 | −6.865 | 2.0228 |
| VASP | r2scan+rvv10 (spin) | 600 | Pb3Ga2Ir3O12H1 | 13.262 | 19 | −444.64084 | −0.010 | 0.0150 |
| VASP | r2scan+rvv10 (spin) | 600 | Pb3Ga2Ir3O12H1 | 13.262 | 61 | −444.57313 | −0.098 | 0.1370 |
| VASP | r2scan+rvv10 (spin) | 600 | Pb3Ga2Ir3O12H1 | 13.262 | 61 | −444.57779 | 0.054 | 0.1364 |
| VASP | r2scan+rvv10 | 600 | Pb3Ga2Ir3O12 | 12.212 | 19 | −441.32570 | 0.048 | 0.0023 |
| VASP | r2scan+rvv10 | 600 | Pb3Ga2Ir3O12 | 12.212 | 61 | −441.29951 | 0.001 | 0.0803 |
| VASP | r2scan+rvv10 (spin) | 600 | Pb3Ga2Ir3O12 | 12.203 | 19 | −441.33150 | −0.023 | 0.0246 |
| VASP | r2scan+rvv10 (spin) | 600 | Pb3Ga2Ir3O12 | 12.199 | 19 | −441.33151 | −0.007 | 0.0236 |
| VASP | r2scan+rvv10 (spin) | 600 | Pb3Ga2Ir3O12 | 12.203 | 61 | −441.30673 | 0.098 | 0.0562 |
| VASP | r2scan+rvv10 (spin) | 600 | Pb3Ga2Ir3O12H1 | 13.262 | 61 | −444.57315 | −0.076 | 0.1323 |
| VASP | r2scan+rvv10 (spin) | 500 | Ga4O6 | 10.505 | 20 | −99.73095 |  | 0.1002 |
| VASP | r2scan+rvv10 | 600 | Ga4O6 | 10.472 | 13 | −99.74657 | 0.013 | 0.0109 |
| VASP | r2scan+rvv10 | 600 | Ga4O6 | 10.472 | 58 | −99.75135 | 0.030 | 0.0109 |
| VASP | r2scan+rvv10 (spin) | 500 | Pb2O2 | 21.230 | 15 | −127.69111 |  | 0.1246 |
| VASP | r2scan+rvv10 | 600 | Pb2O2 | 19.862 | 9 | −127.71699 | 0.053 | 0.0000 |
| VASP | r2scan+rvv10 | 600 | Pb2O2 | 19.862 | 39 | −127.71954 | 0.024 | 0.0107 |
| VASP | r2scan+rvv10 (spin) | 500 | Ga4H4O8 | 8.202 | 15 | −131.90473 |  | 0.1099 |
| VASP | r2scan+rvv10 | 600 | Ga4H4O8 | 8.141 | 10 | −131.93431 | 0.010 | 0.0165 |
| VASP | r2scan+rvv10 | 600 | Ga4H4O8 | 8.141 | 42 | −131.93769 | 0.043 | 0.0178 |
| VASP | r2scan+rvv10 (spin) | 500 | Ir4O13Pb4 | 12.947 | 3 | −532.26070 |  | 0.1254 |
| VASP | r2scan+rvv10 | 600 | Ir4O13Pb4 | 12.829 | 4 | −532.34025 | 0.008 | 0.0114 |
| VASP | r2scan+rvv10 (spin) | 500 | Ir4O13Pb4 | 12.829 | 8 | −532.23381 |  | 0.2208 |
| VASP | r2scan+rvv10 | 500 | Ir4O13Pb4 | 12.829 | 8 | −532.23381 |  | 0.2186 |
| VASP | r2scan+rvv10 (spin) | 500 | Ir4O13Pb4 | 12.829 | 13 | −532.23249 |  | 0.2199 |
| VASP | r2scan+rvv10 | 600 | Ir4O13Pb4 | 12.829 | 16 | −532.28317 | −0.235 | 0.1901 |
| VASP | r2scan+rvv10 | 600 | Ir4O13Pb4 | 12.757 | 16 | −532.30745 | −0.040 | 0.0083 |
